# A search for the easiest hydrolysis for BiCl3: Hg3Bi5Cl28

Its self-consistent runs, the preliminary ones and those for corrections included. Energies and band edges depend on the cutoff and k-points, and different programs and functionals share no zero
| Program | Functional | Cutoff (eV) | Cell | Å³/atom | k-points | Energy (eV) | Pressure (GPa) | Largest force (eV/Å) |
| --- | --- | --- | --- | --- | --- | --- | --- | --- |
| VASP | r2scan+rvv10 (spin) | 500 | Bi8Cl8 | 33.695 | 6 | −520.98060 |  | 0.1857 |
| VASP | r2scan+rvv10 | 600 | Bi8Cl8 | 31.178 | 6 | −521.18942 | 0.039 | 0.0168 |
| VASP | r2scan+rvv10 | 600 | Bi8Cl8 | 31.253 | 6 | −521.18984 | −0.003 | 0.0074 |
| VASP | r2scan+rvv10 | 600 | Bi8Cl8 | 31.253 | 20 | −521.26117 | −0.010 | 0.0235 |
| VASP | r2scan+rvv10 (spin) | 500 | Bi3Cl15 | 30.908 | 7 | −271.03375 |  | 0.3496 |
| VASP | r2scan+rvv10 | 600 | Bi3Cl15 | 28.753 | 7 | −271.38605 | 0.010 | 0.0105 |
| VASP | r2scan+rvv10 | 600 | Bi3Cl15 | 28.772 | 7 | −271.38120 | −0.004 | 0.0069 |
| VASP | r2scan+rvv10 | 600 | Bi3Cl15 | 28.772 | 17 | −271.38997 | 0.068 | 0.0074 |
| VASP | r2scan+rvv10 | 600 | O1H2 | 650.000 | 1 | −15.06425 | −0.002 | 0.0013 |
| VASP | r2scan+rvv10 | 600 | O1H2 | 650.000 | 1 | −15.06426 | −0.002 | 0.0012 |
| VASP | r2scan+rvv10 | 600 | Cl1H1 | 975.000 | 1 | −10.09777 | −0.000 | 0.0006 |
| VASP | r2scan+rvv10 | 600 | Cl1H1 | 975.000 | 1 | −10.09772 | −0.000 | 0.0006 |
| VASP | r2scan+rvv10 (spin) | 500 | Bi2Cl2O2 | 19.094 | 12 | −147.67259 |  | 0.0084 |
| VASP | r2scan+rvv10 | 600 | Bi2Cl2O2 | 18.591 | 9 | −147.69465 | 0.151 | 0.0180 |
| VASP | r2scan+rvv10 | 600 | Bi2Cl2O2 | 18.591 | 30 | −147.69498 | 0.207 | 0.0213 |
| VASP | r2scan+rvv10 (spin) | 500 | Bi2Cl6 | 27.472 | 11 | −159.80792 |  | 0.0379 |
| VASP | r2scan+rvv10 | 600 | Bi2Cl6 | 25.738 | 8 | −159.85771 | 0.055 | 0.0153 |
| VASP | r2scan+rvv10 | 600 | Bi2Cl6 | 25.738 | 28 | −159.86136 | 0.116 | 0.0211 |
| VASP | r2scan+rvv10 (spin) | 500 | Bi2Cl6 | 25.222 | 12 | −159.81692 |  | 0.1250 |
| VASP | r2scan+rvv10 | 600 | Bi2Cl6 | 25.045 | 8 | −159.82542 | 0.109 | 0.0078 |
| VASP | r2scan+rvv10 | 600 | Bi2Cl6 | 25.045 | 28 | −159.83935 | 0.067 | 0.0140 |
